# Thermal conductivity of the lattice: TaTi4NbVPS16Cl4, polymorph S42

The nominal charges in TaTi4NbVPS16Cl4 are Ta +5, Ti +4, Nb +5, V +5, P +5, S -2 and Cl -1.

Thermal conductivity of the lattice of polymorph S42, from three-phonon and isotope scattering in the learned potential (phono3py, relaxation times, with the terms between branches)
| T (K) | Mean over directions (W/(m K)) | Share from coherence between branches |
| --- | --- | --- |
| 100 | 8.10 | 1% |
| 200 | 3.42 | 5% |
| 300 | 2.29 | 10% |
| 600 | 1.30 | 24% |
| 900 | 0.995 | 34% |

At 300 K, in W/(m K)
| Mean | Error bar | Along a | Along b | Along c | Mean with 30 nm grains |
| --- | --- | --- | --- | --- | --- |
| 2.3 | ±0.9 | 4.79 | 0.839 | 1.34 | 1.17 |

Sources of the error bar of S42, added in quadrature
| Source | Arithmetic | Change (W/(m K)) |
| --- | --- | --- |
| Mesh, carried on to an endless one | (2.292 − 2.009)/(∛(72/30) − 1) | 0.835 |
| Range of the constants | 2.367 − 2.009 | 0.358 |

Diffusivity κ/C and effusivity √(κC) of S42, from the mean conductivity and the harmonic heat capacity
| T (K) | κ (W/(m K)) | C (MJ/(m³ K)) | Diffusivity (mm²/s) | Effusivity (W √s/(m² K)) |
| --- | --- | --- | --- | --- |
| 100 | 8.10 | 0.909 | 8.91 | 2710 |
| 300 | 2.29 | 1.82 | 1.26 | 2040 |
| 600 | 1.30 | 2.02 | 0.645 | 1620 |

The modes of S42 at 300 K, with medians weighted by the heat carried as particles
| Median frequency (THz) | Speed (km/s) | Lifetime (ps) | Mean free path (nm) |
| --- | --- | --- | --- |
| 1.4 | 2.21 | 16 | 41 |

Anharmonicity of S42
| T (K) | Width ÷ frequency, capped at 100%, mean by heat capacity | Heat capacity in overdamped modes | Anharmonic share of the rms force |
| --- | --- | --- | --- |
| 100 | 0.3% | 0.0% | 15% |
| 300 | 1.1% | 0.0% | 20% |
| 600 | 2.3% | 0.0% | 28% |

Limits and warnings
The bar is the mean's alone, and covers the mesh and the range of the third-order constants, but those constants weren't tested against DFT for S42. It doesn't cover the harmonic supercell's size, four-phonon scattering, the shift of frequencies with temperature or defects, which may matter more.
In S42 a coarser mesh changes the value at 300 K by −12%, so it isn't converged to better than that.
In S42 a shorter range for the third-order constants changes the value by 18%, so it isn't converged in that range.
This is the lattice's part alone. If it is a metal, as in the DFT that relaxed it, the electrons carry heat too and scatter the phonons, and both are left out.
The potential has no spins, so magnetic order, its heat capacity and its coupling to the lattice are left out.
No separate long-range electric term is added to the phonons, so the splitting of longitudinal from transverse optical modes is missing at Γ and rough near it.
The values are for a perfect crystal, and assume that the phase survives at each temperature.

Wall time and hardware
The test of anharmonicity, the third-order constants and phono3py's three runs, in the learned potential, for S42 (56 atoms in the cell): 1,511 s on one H100 and 20 CPU cores, both shared with up to five other calculations.


